# The removal of an element for F3-1: K2AgPb3AuO6

Its self-consistent runs, the preliminary ones and those for corrections included. Energies and band edges depend on the cutoff and k-points, and different programs and functionals share no zero
| Program | Functional | Cutoff (eV) | Cell | Å³/atom | k-points | Energy (eV) | Pressure (GPa) | Largest force (eV/Å) |
| --- | --- | --- | --- | --- | --- | --- | --- | --- |
| VASP | r2scan+rvv10 (spin) | 500 | Ag1Pb3Au1O6 | 20.573 | 14 | −276.29300 |  | 0.1580 |
| VASP | r2scan+rvv10 | 600 | Ag1Pb3Au1O6 | 19.283 | 26 | −276.37557 | 0.052 | 0.0134 |
| VASP | r2scan+rvv10 | 600 | Ag1Pb3Au1O6 | 19.252 | 26 | −276.37567 | 0.037 | 0.0046 |
| VASP | r2scan+rvv10 | 600 | Ag1Pb3Au1O6 | 19.252 | 76 | −276.37542 | −0.011 | 0.0050 |
| VASP | r2scan+rvv10 (spin) | 500 | Ag1Pb3Au1O6 | 21.484 | 14 | −274.65226 |  | 1.5036 |
| VASP | r2scan+rvv10 (spin) | 600 | Ag1Pb3Au1O6 | 17.995 | 19 | −275.90574 | −0.175 | 0.2324 |
| VASP | r2scan+rvv10 (spin) | 600 | Ag1Pb3Au1O6 | 17.975 | 26 | −275.84646 | 0.088 | 0.0288 |
| VASP | r2scan+rvv10 (spin) | 600 | Ag1Pb3Au1O6 | 17.980 | 26 | −275.84647 | 0.085 | 0.0296 |
| VASP | r2scan+rvv10 (spin) | 600 | Ag1Pb3Au1O6 | 17.904 | 61 | −275.93153 | 0.058 | 0.0105 |
| VASP | r2scan+rvv10 | 600 | Ag1Pb3Au1O6 | 19.252 | 61 | −276.37546 | −0.011 | 0.0050 |
| VASP | r2scan+rvv10 (spin) | 500 | Ag1Pb3Au1O6 | 17.904 | 42 | −275.90067 |  | 0.1068 |
| VASP | r2scan+rvv10 | 500 | Ag1Pb3Au1O6 | 17.904 | 42 | −275.90067 |  | 0.1069 |
| VASP | r2scan+rvv10 (spin) | 500 | Ag1Pb3Au1O6 | 17.904 | 42 | −275.90068 |  | 0.1057 |
| VASP | r2scan+rvv10 (spin) | 500 | Ag2Pb6Au2O12 | 17.904 | 22 | −551.80276 |  | 0.1056 |
| VASP | r2scan+rvv10 (spin) | 500 | Ag2Pb6Au2O12 | 17.904 | 26 | −551.77650 |  | 0.0183 |
| VASP | r2scan+rvv10 | 500 | Ag1Pb3Au1O6 | 17.904 | 50 | −275.88874 |  | 0.0204 |
| VASP | r2scan+rvv10 | 600 | Ag1Pb3Au1O6 | 17.904 | 136 | −275.92784 | 0.061 | 0.0497 |
| VASP | r2scan+rvv10 (spin) | 500 | Pb12O16 | 18.904 | 6 | −792.22585 |  | 0.1072 |
| VASP | r2scan+rvv10 | 600 | Pb12O16 | 18.153 | 5 | −792.31254 | 0.061 | 0.0243 |
| VASP | r2scan+rvv10 | 600 | Pb12O16 | 18.149 | 5 | −792.31401 | −0.006 | 0.0056 |
| VASP | r2scan+rvv10 | 600 | Pb12O16 | 18.149 | 16 | −792.32475 | −0.034 | 0.0062 |
| VASP | r2scan+rvv10 (spin) | 500 | Ag5Pb2O6 | 15.245 | 7 | −247.14208 |  | 0.1229 |
| VASP | r2scan+rvv10 | 600 | Ag5Pb2O6 | 15.047 | 13 | −247.29266 | 0.115 | 0.0150 |
| VASP | r2scan+rvv10 (spin) | 500 | Ag5Pb2O6 | 15.047 | 16 | −247.20846 |  | 0.0348 |
| VASP | r2scan+rvv10 | 500 | Ag5Pb2O6 | 15.047 | 16 | −247.20845 |  | 0.0354 |
| VASP | r2scan+rvv10 (spin) | 500 | Ag5Pb2O6 | 15.047 | 16 | −247.20845 |  | 0.0306 |
| VASP | r2scan+rvv10 (spin) | 500 | Ag5Pb2O6 | 15.047 | 16 | −247.20845 |  | 0.0304 |
| VASP | r2scan+rvv10 (spin) | 500 | Ag5Pb2O6 | 15.047 | 28 | −247.20818 |  | 0.0301 |
| VASP | r2scan+rvv10 (spin) | 500 | Ag5Pb2O6 | 15.047 | 16 | −247.20845 |  | 0.0308 |
| VASP | r2scan+rvv10 | 600 | Ag5Pb2O6 | 15.047 | 40 | −247.30464 | 0.074 | 0.0283 |
| VASP | r2scan+rvv10 (spin) | 500 | Au4O8Pb2 | 14.473 | 6 | −363.55563 |  | 0.1225 |
| VASP | r2scan+rvv10 | 600 | Au4O8Pb2 | 14.129 | 6 | −363.61471 | 0.014 | 0.0087 |
| VASP | r2scan+rvv10 | 600 | Au4O8Pb2 | 14.129 | 24 | −363.61672 | 0.011 | 0.0079 |
| VASP | r2scan+rvv10 | 600 | Au4O8Pb2 | 14.129 | 21 | −363.61663 | 0.010 | 0.0079 |
| VASP | r2scan+rvv10 (spin) | 500 | Ag1Pb3Au1O6 | 17.875 | 14 | −277.71884 |  | 0.3501 |
| VASP | r2scan+rvv10 | 600 | Ag1Pb3Au1O6 | 16.478 | 14 | −277.94624 | 0.007 | 0.0053 |
| VASP | r2scan+rvv10 | 600 | Ag1Pb3Au1O6 | 16.476 | 14 | −277.94619 | 0.001 | 0.0005 |
| VASP | r2scan+rvv10 (spin) | 500 | Ag1Pb3Au1O6 | 17.904 | 18 | −275.89132 |  | 0.0302 |
| VASP | r2scan+rvv10 | 600 | Ag1Pb3Au1O6 | 17.882 | 23 | −275.92884 | 0.043 | 0.0133 |
| VASP | r2scan+rvv10 | 600 | Ag1Pb3Au1O6 | 17.904 | 136 | −275.92783 | 0.078 | 0.0482 |
